# Excerpts of the DFT runs: Li2Pb3XeO9

Calculated with VASP (r²SCAN+rVV10).

The nominal charges in Li2Pb3XeO9 are Li +1, Pb +4, Xe +4 and O -2.

VASP, the last line of OSZICAR for every state that had DFT:
polymorph S74, state S74, 60 atoms: 1 F= -.10587658E+04 E0= -.10587658E+04  d E =-.545968E-05  mag=    11.9994
    E0 / atoms = -1058.76580 / 60 = -17.64610 eV
polymorph S47, state S47, 60 atoms: 1 F= -.10587585E+04 E0= -.10587585E+04  d E =-.442712E-04  mag=    11.9992
    E0 / atoms = -1058.75850 / 60 = -17.64597 eV
polymorph S98, state S98, 60 atoms: 1 F= -.10585441E+04 E0= -.10585441E+04  d E =-.572776E-26  mag=    12.0006
    E0 / atoms = -1058.54410 / 60 = -17.64240 eV
polymorph S2, state S2, 60 atoms: 1 F= -.10584227E+04 E0= -.10584227E+04  d E =-.263658E-31  mag=    10.0001
    E0 / atoms = -1058.42270 / 60 = -17.64038 eV
polymorph S4, state S4, 60 atoms: 1 F= -.10584096E+04 E0= -.10584096E+04  d E =-.137516E-30  mag=    10.0007
    E0 / atoms = -1058.40960 / 60 = -17.64016 eV
polymorph S7, state S7, 60 atoms: 1 F= -.10584004E+04 E0= -.10584004E+04  d E =-.323855E-23  mag=     9.9989
    E0 / atoms = -1058.40040 / 60 = -17.64001 eV
polymorph S1, state S1, 60 atoms: 1 F= -.10583996E+04 E0= -.10583996E+04  d E =-.727328E-17  mag=     9.9986
    E0 / atoms = -1058.39960 / 60 = -17.63999 eV
polymorph S5, state S5, 60 atoms: 1 F= -.10583985E+04 E0= -.10583985E+04  d E =-.222886E-14  mag=    10.0004
    E0 / atoms = -1058.39850 / 60 = -17.63997 eV
polymorph S3, state S3, 60 atoms: 1 F= -.10583754E+04 E0= -.10583754E+04  d E =-.177586E-38  mag=     9.9997
    E0 / atoms = -1058.37540 / 60 = -17.63959 eV
polymorph S8, state S8, 60 atoms: 1 F= -.10583551E+04 E0= -.10583551E+04  d E =-.173973E-16  mag=     9.9995
    E0 / atoms = -1058.35510 / 60 = -17.63925 eV
polymorph S6, state S6, 60 atoms: 1 F= -.10583373E+04 E0= -.10583373E+04  d E =-.687542E-14  mag=     9.9998
    E0 / atoms = -1058.33730 / 60 = -17.63895 eV
polymorph S410, state S410, 30 atoms: 1 F= -.52908511E+03 E0= -.52908511E+03  d E =-.645012E-20  mag=     8.0000
    E0 / atoms = -529.08511 / 30 = -17.63617 eV
polymorph S198, state S198, 60 atoms: 1 F= -.10578804E+04 E0= -.10578804E+04  d E =-.985600E-34  mag=     8.0000
    E0 / atoms = -1057.88040 / 60 = -17.63134 eV
polymorph S667, state S667, 30 atoms: 1 F= -.52883192E+03 E0= -.52883192E+03  d E =-.143551E-40  mag=     7.9999
    E0 / atoms = -528.83192 / 30 = -17.62773 eV
The same for the competing phases that are in no reaction up to 1200 K:
Li8PbO6, 15 atoms: 1 F= -.15078425E+03 E0= -.15078425E+03  d E =-.436753E-20
    E0 / atoms = -150.78425 / 15 = -10.05228 eV
PbO (a lone molecule), 2 atoms: 1 F= -.60481561E+02 E0= -.60481561E+02  d E =-.413333-135
    E0 / atoms = -60.48156 / 2 = -30.24078 eV

VASP's OSZICAR for state S74:
       N       E                     dE             d eps       ncg     rms          rms(c)
DAV:   1     0.100044671114E+05    0.10004E+05   -0.21541E+05 19224   0.237E+03
DAV:   2     0.185465188511E+04   -0.81498E+04   -0.76577E+04 19288   0.956E+02
DAV:   3    -0.586274521885E+03   -0.24409E+04   -0.22469E+04 21651   0.583E+02
DAV:   4    -0.120372947850E+04   -0.61745E+03   -0.59348E+03 30676   0.322E+02
DAV:   5    -0.125082203575E+04   -0.47093E+02   -0.44818E+02 30160   0.974E+01
DAV:   6    -0.125344930034E+04   -0.26273E+01   -0.25478E+01 30768   0.225E+01    0.483E+01
DAV:   7    -0.107103529934E+04    0.18241E+03   -0.74635E+01 27936   0.653E+01    0.302E+01
DAV:   8    -0.106202390404E+04    0.90114E+01   -0.42160E+01 30592   0.296E+01    0.208E+01
DAV:   9    -0.106066857037E+04    0.13553E+01   -0.89872E+00 31080   0.130E+01    0.163E+01
DAV:  10    -0.105918385106E+04    0.14847E+01   -0.47366E+00 29416   0.123E+01    0.335E+00
DAV:  11    -0.105917373432E+04    0.10117E-01   -0.14817E+00 28288   0.591E+00    0.250E+00
DAV:  12    -0.105905485776E+04    0.11888E+00   -0.27438E-01 30480   0.265E+00    0.129E+00
DAV:  13    -0.105897779223E+04    0.77066E-01   -0.55491E-02 29048   0.159E+00    0.121E+00
DAV:  14    -0.105882308833E+04    0.15470E+00   -0.20886E-01 29328   0.288E+00    0.650E-01
DAV:  15    -0.105879427636E+04    0.28812E-01   -0.10771E-01 29368   0.156E+00    0.581E-01
DAV:  16    -0.105877667417E+04    0.17602E-01   -0.33252E-02 31128   0.107E+00    0.386E-01
DAV:  17    -0.105876853159E+04    0.81426E-02   -0.16131E-02 28696   0.725E-01    0.288E-01
DAV:  18    -0.105876591321E+04    0.26184E-02   -0.12779E-02 28384   0.628E-01    0.162E-01
DAV:  19    -0.105876570101E+04    0.21220E-03   -0.46542E-03 27904   0.331E-01    0.129E-01
DAV:  20    -0.105876573179E+04   -0.30774E-04   -0.10190E-03 26000   0.168E-01    0.769E-02
DAV:  21    -0.105876574757E+04   -0.15789E-04   -0.55808E-04 23760   0.145E-01    0.509E-02
DAV:  22    -0.105876575288E+04   -0.53079E-05   -0.40789E-04 25272   0.112E-01    0.270E-02
DAV:  23    -0.105876575505E+04   -0.21724E-05   -0.11048E-04 20061   0.567E-02
   1 F= -.10587658E+04 E0= -.10587658E+04  d E =-.545968E-05  mag=    11.9994

VASP's OUTCAR for state S74, positions and forces, with the atoms in the order Li Li Li Li Li Li Li Li O O O O O O O O O O O O O O O O O O O O O O O O O O O O O O O O O O O O Xe Xe Xe Xe Pb Pb Pb Pb Pb Pb Pb Pb Pb Pb Pb Pb:
 POSITION                                       TOTAL-FORCE (eV/Angst)
 -----------------------------------------------------------------------------------
      5.64112      3.07416     10.61077         0.021054     -0.009635     -0.021012
      2.33415      2.39743      8.59111         0.005624      0.031249     -0.000329
      3.73363      2.97243     14.39045        -0.003019      0.006859      0.018991
      2.29965      7.50207      8.57923         0.000921     -0.002722     -0.004274
      4.05778      4.76951     12.64824        -0.001060      0.013281      0.012633
      5.74791      2.29752      7.82659        -0.020108      0.029514      0.009232
      4.23809      8.16335     14.17301        -0.007821     -0.006249      0.002450
      5.66189      7.36197      8.14208        -0.032014      0.008579     -0.013792
      2.44447      8.58333     13.84190        -0.014020      0.008315      0.014206
      3.40915      1.31014     13.34852         0.016248      0.003870      0.028687
      3.90055      8.91979     11.03123         0.000661     -0.008298      0.000621
      2.33040      1.27747     10.21528        -0.001667      0.004442      0.005596
      2.22689      4.20625      8.34298         0.003332     -0.008308      0.010662
      3.92170      1.46733      7.81710         0.001959     -0.009983      0.009102
      0.17636      5.57197      3.00256        -0.004980      0.024816     -0.006606
      6.11009      6.26683      2.44719         0.011787     -0.021482      0.001148
      3.41105      6.02044     15.69351        -0.033964      0.050822     -0.001974
      2.43099      3.99254     13.48495        -0.017624     -0.008520     -0.003084
      4.22095      6.69524     12.79782         0.001887      0.006471     -0.002100
      3.88319      3.78444     10.98353         0.009742     -0.001945      0.007954
      2.36892      6.38713     10.22909         0.001670      0.009272      0.004583
      2.36611     -0.87890      8.35484         0.006754     -0.004271      0.016077
      3.81099      6.47866      7.68670         0.005237      0.002371     -0.009441
      5.09621      0.62139      0.56601         0.009384     -0.006004      0.035349
      5.29378      0.20705      1.68626        -0.006701      0.019224     -0.033944
      5.66091      3.75378      0.26923        -0.014889     -0.004947      0.020173
      5.75203     -0.89424     13.49557        -0.005353      0.008315      0.006148
      0.82397      1.32838     12.87794        -0.006708     -0.011771     -0.006346
      0.72927      8.85181     10.97361        -0.000912     -0.006248      0.014935
      5.63996      1.14499     10.59397         0.000395     -0.001976      0.016306
      5.74149      3.93269      8.81794         0.000466     -0.001124     -0.001709
      0.78125      1.43005      7.80965        -0.008911     -0.006910     -0.003385
      1.82254      5.37061      0.42572         0.035226     -0.011736      0.011444
      2.95297      4.90157      0.50313        -0.032367      0.017723     -0.011313
      4.13152      5.04608     15.70117         0.041214     -0.056191     -0.004965
      5.35625      3.17299     13.41561        -0.001103     -0.001705     -0.001978
      0.53614      6.61479     12.55079        -0.004564     -0.009320      0.011924
      0.57117      3.88284     11.25456        -0.004550     -0.000122      0.006742
      5.61909      6.47814     10.03913         0.001148      0.002879      0.010143
      5.73696     -0.98096      8.61864         0.001711     -0.006655      0.004109
      0.72378      6.54467      7.82983         0.006963     -0.008850      0.004176
     -0.54409      7.17420     15.51857         0.020056      0.014938      0.014028
      1.23059      9.71895      0.08267        -0.023153     -0.022321     -0.012086
      5.31469      3.47425      1.40020         0.011303      0.004693     -0.033877
      2.67381      8.01872      2.87091        -0.012771     -0.002055     -0.010065
      5.25008      3.35032      5.03233         0.006022     -0.002356      0.001862
      5.88668      8.81419      5.14949        -0.001287      0.013722     -0.006075
      1.83665      2.15981      2.69846         0.000127     -0.011162      0.002864
      2.26188      2.62113     11.85806        -0.001389      0.002271     -0.004389
      4.07017      0.04962      9.42936         0.005088      0.005922     -0.005836
      5.46804      1.08742     12.79536         0.005985     -0.006585     -0.013458
      2.35870      7.63008     11.99082         0.004861     -0.011143     -0.003823
      4.00477      5.12303      9.32860         0.000847     -0.003678      0.000646
      2.15768      5.53609      6.52007        -0.001455     -0.014998     -0.005831
      2.36679      0.46473      6.55665         0.003374     -0.004572     -0.000728
      0.62846      0.05021      9.45916         0.005564      0.004985     -0.011972
      1.75241      0.21934     14.54183         0.007603      0.011659     -0.039399
      5.70830      7.84534     11.74996        -0.005638     -0.003248     -0.012187
      0.60314      5.20980      9.53874         0.002081     -0.005525     -0.004685
      0.32454      4.66004     13.64924         0.011732     -0.003576     -0.012128
 -----------------------------------------------------------------------------------
    total drift:                               -0.031635      0.030132      0.014803
